# A search for the easiest hydrolysis for F1-1: CsAlSnAs2

Its self-consistent runs, the preliminary ones and those for corrections included. Energies and band edges depend on the cutoff and k-points, and different programs and functionals share no zero
| Program | Functional | Cutoff (eV) | Cell | Å³/atom | k-points | Energy (eV) | Pressure (GPa) | Largest force (eV/Å) |
| --- | --- | --- | --- | --- | --- | --- | --- | --- |
| VASP | r2scan+rvv10 (spin) | 500 | Al1As1 | 22.910 | 10 | −22.15763 |  | 0.0000 |
| VASP | r2scan+rvv10 | 600 | Al1As1 | 22.750 | 8 | −22.08535 | −0.027 | 0.0000 |
| VASP | r2scan+rvv10 | 600 | Al1As1 | 22.750 | 22 | −22.18988 | −0.251 | 0.0000 |
| VASP | r2scan+rvv10 (spin) | 500 | As4Sn4Cs4 | 37.895 | 6 | −265.41769 |  | 0.2539 |
| VASP | r2scan+rvv10 | 600 | As4Sn4Cs4 | 35.851 | 6 | −265.56772 | −0.039 | 0.0321 |
| VASP | r2scan+rvv10 | 600 | As4Sn4Cs4 | 35.851 | 16 | −265.57899 | −0.061 | 0.0299 |
| VASP | r2scan+rvv10 (spin) | 500 | Cs8Sn46 | 35.965 | 2 | −1338.89454 |  | 0.0793 |
| VASP | r2scan+rvv10 | 600 | Cs8Sn46 | 36.167 | 2 | −1339.04962 | 0.010 | 0.0070 |
| VASP | r2scan+rvv10 | 600 | Cs8Sn46 | 36.167 | 6 | −1339.31335 | 0.055 | 0.0520 |
| VASP | r2scan+rvv10 (spin) | 500 | Cs6Al4As6 | 32.156 | 6 | −282.02055 |  | 0.0911 |
| VASP | r2scan+rvv10 | 600 | Cs6Al4As6 | 31.207 | 4 | −282.06254 | 0.093 | 0.0144 |
| VASP | r2scan+rvv10 | 600 | Cs6Al4As6 | 31.207 | 18 | −282.06883 | 0.071 | 0.0161 |
| VASP | r2scan+rvv10 (spin) | 500 | Cs4Sn12As12 | 33.159 | 5 | −577.83466 |  | 0.1219 |
| VASP | r2scan+rvv10 | 600 | Cs4Sn12As12 | 31.287 | 4 | −578.16657 | 0.019 | 0.0163 |
| VASP | r2scan+rvv10 | 600 | Cs4Sn12As12 | 31.287 | 9 | −578.07374 | 0.020 | 0.0854 |
| VASP | r2scan+rvv10 | 600 | O1H2 | 650.000 | 1 | −15.06425 | −0.002 | 0.0013 |
| VASP | r2scan+rvv10 | 600 | O1H2 | 650.000 | 1 | −15.06427 | −0.002 | 0.0012 |
| VASP | r2scan+rvv10 | 600 | As1H3 | 487.500 | 1 | −23.92487 | −0.004 | 0.0044 |
| VASP | r2scan+rvv10 (spin) | 500 | Al4O6 | 8.514 | 13 | −95.09788 |  | 0.0294 |
| VASP | r2scan+rvv10 | 600 | Al4O6 | 8.441 | 10 | −95.10422 | 0.030 | 0.0027 |
| VASP | r2scan+rvv10 | 600 | Al4O6 | 8.441 | 32 | −95.10554 | 0.064 | 0.0028 |
| VASP | r2scan+rvv10 (spin) | 500 | Cs4Sn2As4 | 40.788 | 6 | −216.73794 |  | 0.0252 |
| VASP | r2scan+rvv10 | 600 | Cs4Sn2As4 | 39.404 | 6 | −216.74124 | −0.034 | 0.0032 |
| VASP | r2scan+rvv10 | 600 | Cs4Sn2As4 | 39.404 | 15 | −216.78085 | −0.056 | 0.0152 |
